# Local structure and the atoms' vibrations: K8MnZn2Co2Cu2PtF24, polymorph S416

The nominal charges in K8MnZn2Co2Cu2PtF24 are K +1, Mn +2, Zn +2, Co +2, Cu +2, Pt +2 and F -1.

Local structure and the atoms' vibrations of polymorph S416: near contacts, from the learned potential's harmonic phonons
| Pair | Contacts in the primitive cell | Mean length (Å) | Static variance (Å²) | Thermal σ² at 20 K (Å²) | At 300 K | Range of lengths (Å) | Range of σ² at 300 K |
| --- | --- | --- | --- | --- | --- | --- | --- |
| K–F | 86 | 2.850 | 0.0176 | 0.0094 | 0.0355 | 2.533 to 3.170 | 0.0105 to 0.0915 |
| Mn–F | 6 | 2.078 | 0.0004 | 0.0032 | 0.0052 | 2.063 to 2.105 | 0.0049 to 0.0056 |
| Co–F | 12 | 2.026 | 0.0008 | 0.0031 | 0.0050 | 1.992 to 2.067 | 0.0043 to 0.0060 |
| Cu–F from 1.89 Å | 8 | 1.919 | 0.0003 | 0.0027 | 0.0040 | 1.890 to 1.931 | 0.0035 to 0.0043 |
| Cu–F from 2.20 Å | 2 | 2.197 | 0.0000 | 0.0044 | 0.0109 | 2.197 to 2.197 | 0.0109 to 0.0109 |
| Cu–F from 2.49 Å | 2 | 2.486 | 0.0000 | 0.0063 | 0.0232 | 2.486 to 2.486 | 0.0232 to 0.0232 |
| Zn–F | 12 | 2.039 | 0.0054 | 0.0035 | 0.0066 | 1.901 to 2.119 | 0.0033 to 0.0089 |
| Pt–F | 4 | 1.973 | 0.0000 | 0.0018 | 0.0022 | 1.970 to 1.975 | 0.0022 to 0.0022 |

The atoms' vibrations in S416, where β is the reduced partition function ratio for a nominal isotope one unit heavier than the element's mean mass
| Element | Kinetic energy at 300 K (meV) | Mean force constant (N/m) | 1000 ln β per mass unit at 300 K | At 600 K |
| --- | --- | --- | --- | --- |
| F | 45.08 | 101 | 12.19 | 3.20 |
| K | 40.17 | 44 | 1.34 | 0.34 |
| Mn | 43.31 | 205 | 3.13 | 0.81 |
| Co | 43.48 | 229 | 3.03 | 0.78 |
| Cu | 43.30 | 240 | 2.71 | 0.70 |
| Zn | 42.21 | 185 | 2.00 | 0.52 |
| Pt | 41.61 | 472 | 0.56 | 0.15 |

Limits and warnings
The motion is harmonic, so the peaks are symmetric. These values have no error bar of their own.
The potential has no spins, so magnetic order, its heat capacity and its coupling to the lattice are left out.
In S416 53% of the rms force at 600 K isn't harmonic, so its values at that temperature and above are rough.
For K in S416 46% of the rms force isn't harmonic at 300 K, so that element's motion is rough from there.
No separate long-range electric term is added to the phonons, so the splitting of longitudinal from transverse optical modes is missing at Γ and rough near it.
The K–F shell has no clear end, as the next distance after 3.170 Å is 3.388 Å.

Wall time and hardware
The phonons, the pair distributions and the neutron spectra together, in the learned potential, for S416 (40 atoms in the cell): 22 s on one H100 and 20 CPU cores, both shared with up to five other calculations.
